# Phonons of S3071 in DFT: SiMo3H22

Calculated with VASP (r²SCAN+rVV10) and phonopy.

## The displacements

| Run | Atom | Displacement (Å) | Energy above the undisplaced cell (meV) | Restoring force over displacement (eV/Å²) | Electronic steps |
| --- | --- | --- | --- | --- | --- |
| 1 | H 1 | −0.0080 −0.0183 −0.0001 | 4.86 | 24.165 | 14 |
| 2 | H 1 | −0.0200 0.0001 −0.0000 | 0.01 | 0.172 | 14 |
| 3 | H 1 | −0.0001 −0.0030 −0.0198 | 0.96 | 3.798 | 14 |
| 4 | H 4 | −0.0080 −0.0183 −0.0001 | 0.93 | 4.458 | 14 |
| 5 | H 4 | −0.0200 0.0001 −0.0000 | 1.35 | 6.843 | 15 |
| 6 | H 4 | −0.0001 −0.0030 −0.0198 | 0.88 | 5.593 | 15 |
| 7 | H 7 | −0.0080 −0.0183 −0.0001 | 0.69 | 3.034 | 14 |
| 8 | H 7 | −0.0200 0.0001 −0.0000 | 1.12 | 5.737 | 14 |
| 9 | H 7 | −0.0001 −0.0030 −0.0198 | 1.11 | 4.091 | 14 |
| 10 | H 10 | −0.0080 −0.0183 −0.0001 | 1.38 | 5.560 | 14 |
| 11 | H 10 | −0.0200 0.0001 −0.0000 | 0.92 | 4.579 | 14 |
| 12 | H 10 | −0.0001 −0.0030 −0.0198 | 0.54 | 1.894 | 14 |
| 13 | H 13 | −0.0080 −0.0183 −0.0001 | 0.97 | 4.902 | 14 |
| 14 | H 13 | −0.0200 0.0001 −0.0000 | 0.37 | 1.817 | 14 |
| 15 | H 13 | −0.0001 −0.0030 −0.0198 | 1.58 | 7.826 | 14 |
| 16 | H 16 | −0.0080 −0.0183 −0.0001 | 0.61 | 3.141 | 14 |
| 17 | H 16 | −0.0200 0.0001 −0.0000 | 1.14 | 5.699 | 14 |
| 18 | H 16 | −0.0001 −0.0030 −0.0198 | 1.21 | 5.935 | 14 |
| 19 | H 19 | −0.0080 −0.0183 −0.0001 | 0.71 | 3.084 | 14 |
| 20 | H 19 | −0.0200 0.0001 −0.0000 | 1.50 | 5.771 | 14 |
| 21 | H 19 | −0.0001 −0.0030 −0.0198 | 4.98 | 27.891 | 14 |
| 22 | H 22 | −0.0080 −0.0183 −0.0001 | 1.90 | 9.684 | 14 |
| 23 | H 22 | −0.0200 0.0001 −0.0000 | 0.40 | 1.956 | 14 |
| 24 | H 22 | −0.0001 −0.0030 −0.0198 | 0.62 | 3.798 | 15 |
| 25 | H 25 | −0.0080 −0.0183 −0.0001 | 1.10 | 5.914 | 15 |
| 26 | H 25 | −0.0200 0.0001 −0.0000 | 3.62 | 18.485 | 15 |
| 27 | H 25 | −0.0001 −0.0030 −0.0198 | 0.24 | 1.800 | 15 |
| 28 | H 28 | −0.0080 −0.0183 −0.0001 | 2.24 | 11.381 | 15 |
| 29 | H 28 | −0.0200 0.0001 −0.0000 | 4.24 | 21.028 | 14 |
| 30 | H 28 | −0.0001 −0.0030 −0.0198 | 0.22 | 1.539 | 15 |
| 31 | H 31 | −0.0080 −0.0183 −0.0001 | 4.44 | 22.502 | 14 |
| 32 | H 31 | −0.0200 0.0001 −0.0000 | 0.01 | 0.124 | 14 |
| 33 | H 31 | −0.0001 −0.0030 −0.0198 | 0.46 | 3.207 | 14 |
| 34 | H 34 | −0.0080 −0.0183 −0.0001 | 1.09 | 5.828 | 14 |
| 35 | H 34 | −0.0200 0.0001 −0.0000 | 0.16 | 0.951 | 14 |
| 36 | H 34 | −0.0001 −0.0030 −0.0198 | 3.35 | 16.177 | 14 |
| 37 | H 37 | −0.0080 −0.0183 −0.0001 | 1.22 | 6.053 | 14 |
| 38 | H 37 | −0.0200 0.0001 −0.0000 | 0.43 | 2.104 | 14 |
| 39 | H 37 | −0.0001 −0.0030 −0.0198 | 2.02 | 9.912 | 14 |
| 40 | H 40 | −0.0080 −0.0183 −0.0001 | 1.31 | 5.144 | 14 |
| 41 | H 40 | −0.0200 0.0001 −0.0000 | 1.23 | 5.769 | 15 |
| 42 | H 40 | −0.0001 −0.0030 −0.0198 | 1.45 | 5.784 | 15 |
| 43 | H 43 | −0.0080 −0.0183 −0.0001 | 0.90 | 5.030 | 15 |
| 44 | H 43 | −0.0200 0.0001 −0.0000 | 0.20 | 0.943 | 14 |
| 45 | H 43 | −0.0001 −0.0030 −0.0198 | 3.39 | 16.780 | 14 |
| 46 | H 46 | −0.0080 −0.0183 −0.0001 | 2.00 | 9.700 | 14 |
| 47 | H 46 | −0.0200 0.0001 −0.0000 | 0.30 | 1.373 | 14 |
| 48 | H 46 | −0.0001 −0.0030 −0.0198 | 1.61 | 8.629 | 15 |
| 49 | H 49 | −0.0080 −0.0183 −0.0001 | 0.45 | 2.617 | 14 |
| 50 | H 49 | −0.0200 0.0001 −0.0000 | 0.70 | 5.218 | 14 |
| 51 | H 49 | −0.0001 −0.0030 −0.0198 | 5.71 | 25.638 | 14 |
| 52 | H 52 | −0.0080 −0.0183 −0.0001 | 0.64 | 3.108 | 14 |
| 53 | H 52 | −0.0200 0.0001 −0.0000 | 0.48 | 2.365 | 14 |
| 54 | H 52 | −0.0001 −0.0030 −0.0198 | 2.08 | 10.685 | 14 |
| 55 | H 55 | −0.0080 −0.0183 −0.0001 | 0.68 | 4.373 | 14 |
| 56 | H 55 | −0.0200 0.0001 −0.0000 | 1.80 | 8.959 | 14 |
| 57 | H 55 | −0.0001 −0.0030 −0.0198 | 0.55 | 3.192 | 14 |
| 58 | H 58 | −0.0080 −0.0183 −0.0001 | 1.44 | 6.772 | 14 |
| 59 | H 58 | −0.0200 0.0001 −0.0000 | 0.28 | 1.400 | 14 |
| 60 | H 58 | −0.0001 −0.0030 −0.0198 | 2.10 | 10.766 | 14 |
| 61 | H 61 | −0.0080 −0.0183 −0.0001 | 1.50 | 8.463 | 15 |
| 62 | H 61 | −0.0200 0.0001 −0.0000 | 0.35 | 1.741 | 14 |
| 63 | H 61 | −0.0001 −0.0030 −0.0198 | 1.51 | 7.394 | 14 |
| 64 | H 64 | −0.0080 −0.0183 −0.0001 | 1.36 | 6.801 | 14 |
| 65 | H 64 | −0.0200 0.0001 −0.0000 | 0.34 | 1.459 | 14 |
| 66 | H 64 | −0.0001 −0.0030 −0.0198 | 2.90 | 15.237 | 14 |
| 67 | Si 67 | −0.0080 −0.0183 −0.0001 | 2.65 | 14.644 | 15 |
| 68 | Si 67 | −0.0200 0.0001 −0.0000 | 1.97 | 9.744 | 14 |
| 69 | Si 67 | −0.0001 −0.0030 −0.0198 | 3.34 | 19.312 | 14 |
| 70 | Mo 70 | −0.0080 −0.0183 −0.0001 | 5.91 | 26.279 | 14 |
| 71 | Mo 70 | −0.0200 0.0001 −0.0000 | 6.60 | 32.787 | 14 |
| 72 | Mo 70 | −0.0001 −0.0030 −0.0198 | 7.21 | 31.862 | 14 |
| 73 | Mo 73 | −0.0080 −0.0183 −0.0001 | 5.57 | 30.469 | 14 |
| 74 | Mo 73 | −0.0200 0.0001 −0.0000 | 6.15 | 31.281 | 14 |
| 75 | Mo 73 | −0.0001 −0.0030 −0.0198 | 5.55 | 27.634 | 15 |
| 76 | Mo 76 | −0.0080 −0.0183 −0.0001 | 5.63 | 27.787 | 14 |
| 77 | Mo 76 | −0.0200 0.0001 −0.0000 | 5.74 | 28.905 | 14 |
| 78 | Mo 76 | −0.0001 −0.0030 −0.0198 | 6.39 | 33.541 | 14 |
| 79 | H 1 | 0.0080 0.0183 0.0001 | 4.48 | 22.547 | 14 |
| 80 | H 1 | 0.0200 −0.0001 0.0000 | 0.05 | 0.150 | 14 |
| 81 | H 1 | 0.0001 0.0030 0.0198 | 0.43 | 3.150 | 14 |
| 82 | H 4 | 0.0080 0.0183 0.0001 | 0.87 | 4.528 | 14 |
| 83 | H 4 | 0.0200 −0.0001 0.0000 | 1.38 | 6.851 | 14 |
| 84 | H 4 | 0.0001 0.0030 0.0198 | 1.46 | 6.101 | 14 |
| 85 | H 7 | 0.0080 0.0183 0.0001 | 0.51 | 2.982 | 14 |
| 86 | H 7 | 0.0200 −0.0001 0.0000 | 1.17 | 5.741 | 14 |
| 87 | H 7 | 0.0001 0.0030 0.0198 | 0.53 | 4.088 | 14 |
| 88 | H 10 | 0.0080 0.0183 0.0001 | 0.90 | 5.832 | 14 |
| 89 | H 10 | 0.0200 −0.0001 0.0000 | 0.91 | 4.583 | 14 |
| 90 | H 10 | 0.0001 0.0030 0.0198 | 0.21 | 1.871 | 14 |
| 91 | H 13 | 0.0080 0.0183 0.0001 | 1.00 | 4.953 | 15 |
| 92 | H 13 | 0.0200 −0.0001 0.0000 | 0.36 | 1.816 | 14 |
| 93 | H 13 | 0.0001 0.0030 0.0198 | 1.49 | 7.506 | 14 |
| 94 | H 16 | 0.0080 0.0183 0.0001 | 0.65 | 3.163 | 14 |
| 95 | H 16 | 0.0200 −0.0001 0.0000 | 1.14 | 5.700 | 14 |
| 96 | H 16 | 0.0001 0.0030 0.0198 | 1.14 | 5.843 | 14 |
| 97 | H 19 | 0.0080 0.0183 0.0001 | 0.40 | 2.474 | 14 |
| 98 | H 19 | 0.0200 −0.0001 0.0000 | 0.67 | 5.109 | 14 |
| 99 | H 19 | 0.0001 0.0030 0.0198 | 5.69 | 25.447 | 14 |
| 100 | H 22 | 0.0080 0.0183 0.0001 | 1.84 | 9.026 | 15 |
| 101 | H 22 | 0.0200 −0.0001 0.0000 | 0.39 | 1.955 | 14 |
| 102 | H 22 | 0.0001 0.0030 0.0198 | 0.96 | 4.079 | 14 |
| 103 | H 25 | 0.0080 0.0183 0.0001 | 1.20 | 5.597 | 14 |
| 104 | H 25 | 0.0200 −0.0001 0.0000 | 4.27 | 21.036 | 14 |
| 105 | H 25 | 0.0001 0.0030 0.0198 | 0.52 | 1.978 | 14 |
| 106 | H 28 | 0.0080 0.0183 0.0001 | 2.27 | 11.174 | 14 |
| 107 | H 28 | 0.0200 −0.0001 0.0000 | 3.65 | 18.471 | 15 |
| 108 | H 28 | 0.0001 0.0030 0.0198 | 0.39 | 1.528 | 14 |
| 109 | H 31 | 0.0080 0.0183 0.0001 | 4.89 | 24.131 | 14 |
| 110 | H 31 | 0.0200 −0.0001 0.0000 | 0.04 | 0.144 | 14 |
| 111 | H 31 | 0.0001 0.0030 0.0198 | 0.96 | 3.866 | 14 |
| 112 | H 34 | 0.0080 0.0183 0.0001 | 1.31 | 6.179 | 14 |
| 113 | H 34 | 0.0200 −0.0001 0.0000 | 0.21 | 0.895 | 14 |
| 114 | H 34 | 0.0001 0.0030 0.0198 | 3.50 | 18.079 | 15 |
| 115 | H 37 | 0.0080 0.0183 0.0001 | 1.20 | 6.084 | 14 |
| 116 | H 37 | 0.0200 −0.0001 0.0000 | 0.42 | 2.105 | 14 |
| 117 | H 37 | 0.0001 0.0030 0.0198 | 1.86 | 9.510 | 14 |
| 118 | H 40 | 0.0080 0.0183 0.0001 | 0.72 | 5.024 | 15 |
| 119 | H 40 | 0.0200 −0.0001 0.0000 | 1.07 | 5.768 | 14 |
| 120 | H 40 | 0.0001 0.0030 0.0198 | 0.79 | 5.408 | 14 |
| 121 | H 43 | 0.0080 0.0183 0.0001 | 1.07 | 4.845 | 14 |
| 122 | H 43 | 0.0200 −0.0001 0.0000 | 0.18 | 0.938 | 14 |
| 123 | H 43 | 0.0001 0.0030 0.0198 | 3.10 | 15.692 | 14 |
| 124 | H 46 | 0.0080 0.0183 0.0001 | 1.85 | 9.530 | 14 |
| 125 | H 46 | 0.0200 −0.0001 0.0000 | 0.25 | 1.377 | 14 |
| 126 | H 46 | 0.0001 0.0030 0.0198 | 2.04 | 9.636 | 15 |
| 127 | H 49 | 0.0080 0.0183 0.0001 | 0.72 | 3.214 | 14 |
| 128 | H 49 | 0.0200 −0.0001 0.0000 | 1.52 | 5.866 | 14 |
| 129 | H 49 | 0.0001 0.0030 0.0198 | 5.02 | 28.044 | 14 |
| 130 | H 52 | 0.0080 0.0183 0.0001 | 0.59 | 3.061 | 14 |
| 131 | H 52 | 0.0200 −0.0001 0.0000 | 0.46 | 2.365 | 14 |
| 132 | H 52 | 0.0001 0.0030 0.0198 | 2.08 | 10.138 | 14 |
| 133 | H 55 | 0.0080 0.0183 0.0001 | 1.05 | 4.280 | 14 |
| 134 | H 55 | 0.0200 −0.0001 0.0000 | 1.79 | 8.956 | 14 |
| 135 | H 55 | 0.0001 0.0030 0.0198 | 0.71 | 3.105 | 15 |
| 136 | H 58 | 0.0080 0.0183 0.0001 | 1.42 | 7.592 | 14 |
| 137 | H 58 | 0.0200 −0.0001 0.0000 | 0.28 | 1.395 | 14 |
| 138 | H 58 | 0.0001 0.0030 0.0198 | 2.33 | 11.399 | 14 |
| 139 | H 61 | 0.0080 0.0183 0.0001 | 1.72 | 7.662 | 14 |
| 140 | H 61 | 0.0200 −0.0001 0.0000 | 0.34 | 1.743 | 14 |
| 141 | H 61 | 0.0001 0.0030 0.0198 | 1.54 | 7.880 | 15 |
| 142 | H 64 | 0.0080 0.0183 0.0001 | 1.41 | 7.053 | 14 |
| 143 | H 64 | 0.0200 −0.0001 0.0000 | 0.26 | 1.518 | 14 |
| 144 | H 64 | 0.0001 0.0030 0.0198 | 2.81 | 13.354 | 14 |
| 145 | Si 67 | 0.0080 0.0183 0.0001 | 3.29 | 15.084 | 14 |
| 146 | Si 67 | 0.0200 −0.0001 0.0000 | 1.93 | 9.743 | 14 |
| 147 | Si 67 | 0.0001 0.0030 0.0198 | 4.37 | 19.247 | 14 |
| 148 | Mo 70 | 0.0080 0.0183 0.0001 | 4.60 | 26.332 | 15 |
| 149 | Mo 70 | 0.0200 −0.0001 0.0000 | 6.51 | 32.759 | 14 |
| 150 | Mo 70 | 0.0001 0.0030 0.0198 | 5.29 | 30.607 | 15 |
| 151 | Mo 73 | 0.0080 0.0183 0.0001 | 6.76 | 31.190 | 14 |
| 152 | Mo 73 | 0.0200 −0.0001 0.0000 | 6.35 | 31.260 | 14 |
| 153 | Mo 73 | 0.0001 0.0030 0.0198 | 5.63 | 28.260 | 14 |
| 154 | Mo 76 | 0.0080 0.0183 0.0001 | 5.50 | 27.838 | 15 |
| 155 | Mo 76 | 0.0200 −0.0001 0.0000 | 5.81 | 28.897 | 14 |
| 156 | Mo 76 | 0.0001 0.0030 0.0198 | 7.22 | 34.450 | 14 |

## The run that the report quotes

```
DAV:   8    -0.483246188759E+03   -0.16606E-03   -0.24948E-03  4088   0.175E-01    0.343E-01
DAV:   9    -0.483245809509E+03    0.37925E-03   -0.43076E-04  4320   0.812E-02    0.182E-01
DAV:  10    -0.483245691586E+03    0.11792E-03   -0.10390E-03  3936   0.119E-01    0.842E-02
DAV:  11    -0.483245701662E+03   -0.10076E-04   -0.25473E-04  4200   0.580E-02    0.661E-02
DAV:  12    -0.483245692387E+03    0.92751E-05   -0.36498E-05  3712   0.274E-02    0.248E-02
DAV:  13    -0.483245697096E+03   -0.47090E-05   -0.28170E-05  3184   0.198E-02    0.155E-02
DAV:  14    -0.483245697658E+03   -0.56178E-06   -0.65033E-06  3112   0.122E-02
   1 F= -.48324570E+03 E0= -.48324570E+03  d E =-.275130E-13
```

```
  FREE ENERGIE OF THE ION-ELECTRON SYSTEM (eV)
  ---------------------------------------------------
  free  energy   TOTEN  =      -483.24569766 eV

  energy  without entropy=     -483.24569766  energy(sigma->0) =     -483.24569766
 POSITION                                       TOTAL-FORCE (eV/Angst)
 -----------------------------------------------------------------------------------
     -2.55392     -2.08925     -0.05170        -0.000884      0.004806      0.012003
     -8.67029     -2.06609     -0.05496        -0.001080      0.004540      0.010773
     -5.61210     -2.07767     -0.05333        -0.001235      0.004494      0.010805
    -11.87278     -8.17241     -6.94149        -0.000689      0.000404     -0.013914
     -8.81459     -8.18398     -6.93986        -0.000404      0.001662     -0.013215
     -5.75641     -8.19556     -6.93824        -0.000970      0.001700     -0.013421
    -10.32223     -4.49449     -4.16671        -0.028996     -0.003917      0.052860
     -7.26405     -4.50607     -4.16508        -0.001361      0.002025      0.013063
     -4.20586     -4.51765     -4.16345         0.027058     -0.004430      0.053971
     -1.08156     -1.63613     -5.03111        -0.001596      0.015989      0.005769
     -7.19793     -1.61297     -5.03437         0.002179      0.015655      0.005785
     -4.13975     -1.62455     -5.03274         0.000241      0.014490      0.006786
     -2.60956     -1.40722     -3.62363         0.000000     -0.002176      0.001222
     -8.72593     -1.38406     -3.62688         0.000080     -0.005766     -0.002331
     -5.66775     -1.39564     -3.62526         0.000431     -0.001169      0.000375
    -10.32633     -4.83190     -2.21464         0.021834      0.021408      0.062388
     -7.26815     -4.84348     -2.21301         0.000125     -0.000197     -0.001865
     -4.20996     -4.85506     -2.21138        -0.021327      0.021268      0.062086
     -2.85912     -3.71153     -6.06655         0.019572     -0.002493     -0.026889
     -8.97549     -3.68838     -6.06981         0.018539     -0.001959     -0.025805
     -5.91731     -3.69996     -6.06818         0.018747     -0.001807     -0.026038
     -2.68688     -6.00726     -4.96990         0.000462     -0.004955      0.025651
     -8.80325     -5.98410     -4.97315        -0.000028      0.000927     -0.005178
     -5.74507     -5.99568     -4.97152         0.000559      0.000759     -0.004875
    -10.75368     -5.59808     -7.32395        -0.007704     -0.000362     -0.006558
     -7.69550     -5.60965     -7.32233        -0.007876     -0.000380     -0.006428
     -4.63731     -5.62123     -7.32070        -0.007170     -0.000548     -0.006509
     -9.93355     -5.58175     -7.38817         0.005608     -0.004278     -0.003853
     -6.87536     -5.59333     -7.38654         0.006351     -0.004013     -0.003803
     -3.81718     -5.60490     -7.38491         0.006234     -0.004006     -0.003936
     -2.59086     -4.22570     -9.30497        -0.001024     -0.004977     -0.009990
     -8.70723     -4.20254     -9.30823        -0.000932     -0.005613     -0.009354
     -5.64905     -4.21412     -9.30660        -0.000765     -0.005543     -0.009413
     -1.10728     -1.90194     -8.34871        -0.001539     -0.004077      0.002576
     -7.22365     -1.87878     -8.35196        -0.001693     -0.003954      0.002424
     -4.16546     -1.89036     -8.35034        -0.001496     -0.004468      0.003410
     -1.07938     -0.79107     -1.89081        -0.004236     -0.004880      0.001664
     -7.19575     -0.76791     -1.89407         0.004855     -0.005036      0.001797
     -4.13757     -0.77949     -1.89244         0.000272      0.000345      0.002210
    -10.33159     -6.87437     -5.78450         0.000762      0.016593      0.015521
     -7.27340     -6.88595     -5.78288         0.003961      0.013635      0.013577
     -4.21522     -6.89753     -5.78125         0.007275      0.016614      0.015595
     -2.68011     -3.72346     -2.03799         0.000181      0.032202      0.137123
     -8.79648     -3.70030     -2.04125         0.004696     -0.003327      0.003671
     -5.73829     -3.71188     -2.03962        -0.003838     -0.003223      0.003662
     -2.67499     -3.33382     -2.79450         0.001879      0.017934     -0.027939
     -8.79136     -3.31066     -2.79775        -0.000351      0.001492     -0.003561
     -5.73318     -3.32224     -2.79613         0.003159      0.001675     -0.003690
     -2.56515     -3.61696     -6.74775        -0.019019      0.002751      0.027022
     -8.68152     -3.59381     -6.75100        -0.018093      0.002843      0.025332
     -5.62333     -3.60538     -6.74938        -0.018266      0.002686      0.025373
     -2.68447     -5.84180     -1.70586         0.000209     -0.078137      0.236580
     -8.80084     -5.81864     -1.70912         0.008248      0.003027     -0.003458
     -5.74265     -5.83022     -1.70749        -0.007074      0.002990     -0.003606
     -2.69424     -6.69403     -8.38953         0.000268     -0.011009     -0.003436
     -8.81061     -6.67088     -8.39278        -0.000430     -0.010446     -0.002713
     -5.75242     -6.68245     -8.39115         0.000980     -0.010478     -0.002751
    -10.35119     -7.78210     -9.43394        -0.000636      0.006422     -0.003888
     -7.29300     -7.79368     -9.43231        -0.000094      0.003567     -0.004764
     -4.23482     -7.80526     -9.43068         0.000335      0.006480     -0.003771
    -10.34337     -6.84615     -9.38296        -0.001457     -0.011385      0.001322
     -7.28518     -6.85773     -9.38133         0.000148     -0.009518      0.002170
     -4.22700     -6.86931     -9.37970         0.001783     -0.011460      0.001316
     -1.06668     -2.01209     -7.50802         0.001783     -0.001475     -0.003771
     -7.18305     -1.98894     -7.51128         0.002631     -0.001484     -0.003592
     -4.12487     -2.00052     -7.50965         0.002315     -0.001586     -0.004303
    -10.33592     -7.12110     -3.13966         0.009054     -0.013231     -0.005084
     -7.27774     -7.13268     -3.13803         0.000935     -0.015239     -0.024766
     -4.21955     -7.14426     -3.13641        -0.006468     -0.013066     -0.004982
    -10.34196     -7.37287     -7.70610         0.004273      0.032034      0.043710
     -7.28378     -7.38445     -7.70447         0.002110      0.036827      0.040436
     -4.22559     -7.39603     -7.70285         0.000139      0.031991      0.044111
    -11.86640     -7.69557     -5.09320        -0.005064      0.021337      0.036119
     -8.80822     -7.70715     -5.09157        -0.013248     -0.023452      0.007223
     -5.75003     -7.71872     -5.08994         0.002977     -0.023596      0.005854
     -2.68149     -5.13299     -3.19920        -0.004016     -0.049038     -0.707340
     -8.79794     -5.11286     -3.22223         0.007592      0.004047     -0.006283
     -5.73975     -5.12444     -3.22060        -0.009782      0.004535     -0.006260
 -----------------------------------------------------------------------------------
    total drift:                               -0.000771      0.000911     -0.001787
```

## Frequencies at the wave vectors that the supercell holds, in THz

(−0.333, 0.333, 0.000): 2.10 3.05 3.51 4.18 4.52 4.62 5.14 5.35 5.77 6.20 6.50 6.71 6.87 7.13 7.39 7.60 7.81 8.01 8.27 8.65 8.98 9.27 9.74 10.50 10.83 11.19 13.99 14.16 15.31 16.34 17.03 18.23 18.44 18.97 19.62 20.02 20.53 20.86 21.67 21.95 22.34 23.17 23.30 24.24 24.83 26.36 27.54 29.16 31.28 31.66 32.22 34.29 34.56 35.33 35.98 36.96 38.24 38.55 38.71 39.50 40.46 41.92 42.52 48.41 48.94 49.41 51.66 51.77 55.93 56.81 59.66 64.62 66.53 85.73 87.52 96.11 129.26 129.96
